# Carrier masses: SrEuCdSe3O9, polymorph S803

The nominal charges in SrEuCdSe3O9 are Sr +2, Eu +2, Cd +2, Se +4 and O -2.

Conditions
Spin–orbit coupling is left out, though it's strong in the open f shell of Eu. So the moments are of spin alone, and wherever f states carry the current these values may be off by far more than their error bars.

Band edges (VASP, r²SCAN+U without spin–orbit coupling; interpolated by BoltzTraP2)
| State | Share that it stands for at 300 K | k-points | Valence top (eV) | Conduction bottom (eV) | Gap (eV) | Fit's miss at held-out points (meV) |
| --- | --- | --- | --- | --- | --- | --- |
| S803 | 1.00 | 68 | 5.692 | 7.115 | 1.424 | 1.4 |

Spins
U − J is 5.8 eV on Eu f, as fixed by matching HSE06's gap in this compound. The moments were started parallel, as in the lowest of the calculated orders, and the cell ended with 28.0 μB. That state is kept at every temperature. That parts the two spins' edges by over 1.2 eV for holes and 30 meV for electrons. Once heat disorders the moments both spins would count alike, which can double a band's effective density of states and add up to (k/e) ln 2 to the size of its Seebeck coefficient.

Effective masses at 300 K and a net doping of 10¹⁷ per cm³, in mₑ (BoltzTraP2; the conductivity mass is the harmonic mean of three perpendicular axes; k and [u v w], a lattice direction within 8°, refer to the cell that was run, which may be oblique and unlike the conventional one, and directions in round brackets are Cartesian in its frame; ± is the largest change with a tenth of the k-points left out)
| State | Carriers | Edge's character in the run that relaxed the cell | Edge at k | Valleys there, with spin | Band's width (eV) | Conductivity mass | Lightest | Heaviest | Density-of-states mass |
| --- | --- | --- | --- | --- | --- | --- | --- | --- | --- |
| S803 | holes | Eu f | (0.5, 0, 0.5) | 1 | 0.02 | over 30 | over 30 along [0 0 1] | over 30 along [1 2 0] | flat |
| S803 | electrons | not calculated for these bands | (0, 0, 0) | 1 | 0.17 | 3.07 ± 0.10 | 2.3 along (0.91, 0.07, 0.41) | 5.6 along (−0.39, −0.20, 0.90) | 2.2 |

The undoped crystal, with the gap for atoms at rest as these bands have it
| State | T (K) | Gap (eV) | N_c (per cm³) | N_v (per cm³) | Carriers of each kind (per cm³) |
| --- | --- | --- | --- | --- | --- |
| S803 | 300 | 1.42 | 8.4×10¹⁹ | 1.6×10²¹ | 4.1×10⁸ |
| S803 | 600 | 1.42 | 4.0×10²⁰ | 3.6×10²¹ | 1.3×10¹⁵ |
| S803 | 900 | 1.42 | 8.4×10²⁰ | 5.9×10²¹ | 2.3×10¹⁷ |

No mobility from the Boltzmann equation
For holes and electrons: Moments that heat has disordered would scatter the carriers and change their bands, which this calculation leaves out.

Wall time and hardware
VASP, r²SCAN+U, the density and the bands at 68 k-points, with their fit; 60 atoms; 9227 s on 60 CPUs (AMD EPYC)
BoltzTraP2, four fits of the bands with their transport sums; 60 atoms; 12 s on 4 CPUs (AMD EPYC)
BoltzTraP2, one fit with the sums for the Hall factor; 60 atoms; 17 s on 16 CPUs (AMD EPYC)
